# Phonons of Fe in DFT: Cs16ScGaFeCoH28

Calculated with VASP (r²SCAN+rVV10) and phonopy.

## The displacements

| Run | Atom | Displacement (Å) | Energy above the undisplaced cell (meV) | Restoring force over displacement (eV/Å²) | Electronic steps |
| --- | --- | --- | --- | --- | --- |
| 1 | Fe 1 | −0.0115 0.0115 0.0115 | 2.07 | 10.375 | 37 |
| 2 | Fe 1 | 0.0115 −0.0115 −0.0115 | 2.08 | 10.332 | 32 |

## The run that the report quotes

```
DAV:  31    -0.411639456833E+03    0.51067E-05   -0.39465E-07 12208   0.998E-03    0.253E-03
DAV:  32    -0.411639450643E+03    0.61905E-05   -0.37940E-07 12208   0.105E-02    0.131E-03
DAV:  33    -0.411639452131E+03   -0.14883E-05   -0.33228E-07 12208   0.868E-03    0.145E-03
DAV:  34    -0.411639450962E+03    0.11689E-05   -0.29961E-07 12208   0.883E-03    0.122E-03
DAV:  35    -0.411639449954E+03    0.10077E-05   -0.26563E-07 12208   0.788E-03    0.267E-04
DAV:  36    -0.411639450837E+03   -0.88250E-06   -0.23737E-07 12208   0.780E-03    0.717E-04
DAV:  37    -0.411639450337E+03    0.49976E-06   -0.21443E-07 12208   0.701E-03
   1 F= -.41163945E+03 E0= -.41159288E+03  d E =-.931342E-01  mag=    71.6691
```

```
  FREE ENERGIE OF THE ION-ELECTRON SYSTEM (eV)
  ---------------------------------------------------
  free  energy   TOTEN  =      -411.63945034 eV

  energy  without entropy=     -411.54631612  energy(sigma->0) =     -411.59288323
 POSITION                                       TOTAL-FORCE (eV/Angst)
 -----------------------------------------------------------------------------------
     -0.01155      0.01155      0.01155         0.119804     -0.119804     -0.119804
     -1.42443      1.42443      1.42443        -0.034821      0.034821      0.034821
     -2.84886      2.84886      2.84886        -0.031347      0.031347      0.031347
      1.42443     -1.42443      1.42443        -0.011423      0.011423     -0.008443
      0.00000     -0.00000      2.84886        -0.000503      0.000503      0.003801
     -1.42443      1.42443      4.27329        -0.001640      0.001640      0.000742
      2.84886     -2.84886      2.84886        -0.012604      0.012604     -0.009468
      1.42443     -1.42443      4.27329        -0.001071      0.001071      0.000725
     -0.00000      0.00000      5.69772        -0.000421      0.000421      0.004227
      1.42443      1.42443     -1.42443        -0.011423     -0.008443      0.011423
     -0.00000      2.84886      0.00000        -0.000503      0.003801      0.000503
     -1.42443      4.27329      1.42443        -0.001640      0.000742      0.001640
      2.84886     -0.00000      0.00000        -0.004227      0.000421      0.000421
      1.42443      1.42443      1.42443         0.009468      0.012604      0.012604
      0.00000      2.84886      2.84886        -0.000725      0.001071      0.001071
      4.27329     -1.42443      1.42443        -0.000776      0.001105      0.001481
      2.84886      0.00000      2.84886        -0.001481      0.000776      0.001105
      1.42443      1.42443      4.27329        -0.001105      0.001481      0.000776
      2.84886      2.84886     -2.84886        -0.012604     -0.009468      0.012604
      1.42443      4.27329     -1.42443        -0.001071      0.000725      0.001071
      0.00000      5.69772     -0.00000        -0.000421      0.004227      0.000421
      4.27329      1.42443     -1.42443        -0.000776      0.001481      0.001105
      2.84886      2.84886      0.00000        -0.001481      0.001105      0.000776
      1.42443      4.27329      1.42443        -0.001105      0.000776      0.001481
      5.69772      0.00000     -0.00000        -0.003801      0.000503      0.000503
      4.27329      1.42443      1.42443        -0.000742      0.001640      0.001640
      2.84886      2.84886      2.84886         0.008443      0.011423      0.011423
 -----------------------------------------------------------------------------------
    total drift:                                0.000379     -0.000379     -0.000379
```

## Frequencies at the wave vectors that the supercell holds, in THz

(0.000, −0.333, 0.000): 3.82 5.93 7.87

(−0.333, 0.000, −0.333): 5.15 7.89 7.89

(−0.333, 0.333, −0.333): 7.73 7.73 8.07
